# The defects' optical transitions: CoSn4S2N2O12, polymorph S6

The nominal charges in CoSn4S2N2O12 are Co +2, Sn +4, S +6, N -3 and O -2.

Light moves an electron faster than the atoms can follow. So a defect absorbs at its level's distance from a band plus the energy by which its new charge then relaxes, and emits at that distance less the relaxation of its old one. Each of those relaxation energies needs one charge calculated with the atoms where the other charge had left them.

The supercell of 84 atoms, the settings of VASP's r²SCAN+rVV10+U, the formation energy and the crystal's chemical potentials are those of the native point defects. There the perfect cell's energy was −966.8174 eV, and the band edges gave E_v = 3.289 eV and a gap of 1.21 eV.

In such a cell the atoms screen the old charge q′, and only the electrons screen the new one, q. A unit charge's images cost 0.2986 eV with the electronic permittivity (as DFT gave it for the dielectric response, with principal values of 2.82, 3.26 and 3.54) and 0.1089 eV with the static one, so the relaxed atoms hold a charge p = −q′(1 − 0.1089/0.2986). After Gake, Kumagai, Freysoldt and Oba, the correction is then the old charge's own, less 0.2986(q′ + p)², plus 0.2986(q + p)², less (q + p)C + (q − q′)C′. C is the constant by which the sudden change of potential at the far atoms differs from a point charge's, and C′ is the old charge's such constant, from its table. That point charge is put on the atom with the largest share of the orbital, if that is over a quarter, and otherwise on the defect. A transition's error bar has those two constants' scatter and the two states' change with k. Levels in the gap were taken with common defects first. The list needn't be complete, and some of its defects may be rare.

## The Sn-on-Co antisite (+2/+1)

Among the native defects, the two relaxed states gave these values.

| State | E_defect − E_perfect (eV) | Far atoms' constant (V) | E_corr (eV) | E_f against the pure elements, at E_F = 0 (eV) |
|---|---|---|---|---|
| Sn-on-Co antisite at +2 | −19.671 | 0.046 | 0.343 | 0.33 |
| Sn-on-Co antisite at +1 | −15.587 | −0.061 | 0.170 | 0.96 |

At charge +2, with the atoms of charge +1, VASP ended with these iterations and levels, in eV.

```
       N       E                     dE             d eps       ncg     rms          rms(c)
...
DAV:  35    -0.985611240846E+03    0.10112E-01   -0.45222E-02  1592   0.608E-01    0.598E-01
DAV:  36    -0.985616243227E+03   -0.50024E-02   -0.91551E-03  1528   0.339E-01    0.107E+00
DAV:  37    -0.985612114141E+03    0.41291E-02   -0.46494E-03  1608   0.328E-01    0.379E-01
DAV:  38    -0.985615570971E+03   -0.34568E-02   -0.25913E-03  1504   0.340E-01    0.321E-01
DAV:  39    -0.985616700141E+03   -0.11292E-02   -0.25021E-03  1648   0.332E-01    0.406E-01
DAV:  40    -0.985616859360E+03   -0.15922E-03   -0.14318E-03  1520   0.196E-01
   1 F= -.98561686E+03 E0= -.98561123E+03  d E =-.112548E-01  mag=    -3.0017

  free  energy   TOTEN  =      -985.61685936 eV
  energy  without entropy=     -985.60560459  energy(sigma->0) =     -985.61123198

 spin component 1
 k-point     1 :       0.2720   -0.2300    0.3750
  band No.  band energies     occupation
    313       2.4002      1.00000
    314       2.4085      1.00000
    315       2.7206      1.00000
    316       2.8097      1.00000
    317       2.8662      1.00000
    318       3.1069      0.52861
    319       3.1090      0.47139
    320       4.7274      0.00000
    321       5.0459      0.00000
    322       5.3614      0.00000
    323       5.4991      0.00000
    324       5.5758      0.00000
 spin component 2
 k-point     1 :       0.2720   -0.2300    0.3750
  band No.  band energies     occupation
    316       2.3829      1.00000
    317       2.4414      1.00000
    318       2.6455      1.00000
    319       2.7073      1.00000
    320       2.7470      1.00000
    321       2.9005      1.00000
    322       3.5463      0.00000
    323       5.2192      0.00000
    324       5.6671      0.00000
    325       5.7950      0.00000
    326       5.9306      0.00000
    327       6.2626      0.00000
```

This single point took 5 min of wall time on 16 CPU cores. Its potentials at the atoms were these, and are compared with those of the old charge's relaxed cell. Its atoms are N 1 to 8, O 9 to 56, S 57 to 64, Co 65 to 67 and Sn 68 to 84.

```
       1 -68.6869       2 -68.9878       3 -68.1941       4 -68.1905       5 -69.0429
       6 -68.6745       7 -68.1012       8 -68.0956       9 -74.4622      10 -74.5586
      11 -74.6559      12 -75.3342      13 -75.7362      14 -75.6003      15 -76.9839
      16 -76.1969      17 -74.7645      18 -75.3105      19 -74.5557      20 -73.8658
      21 -74.6357      22 -74.8541      23 -74.8911      24 -75.0760      25 -75.7004
      26 -75.6004      27 -76.6592      28 -76.9575      29 -74.7647      30 -75.3165
      31 -74.5842      32 -75.5301      33 -74.4841      34 -74.5452      35 -74.6904
      36 -75.1305      37 -75.2383      38 -75.4095      39 -76.4607      40 -75.3267
      41 -74.7537      42 -75.3122      43 -74.5474      44 -73.8513      45 -74.6647
      46 -74.8782      47 -74.8925      48 -75.0534      49 -76.2867      50 -75.4741
      51 -76.4582      52 -77.1335      53 -74.7486      54 -75.3147      55 -74.5736
      56 -75.5311      57 -91.0706      58 -92.5768      59 -96.1196      60 -93.4875
      61 -90.1857      62 -92.5667      63 -96.2067      64 -93.4879      65 -90.9397
      66 -90.1736      67 -90.3822      68-110.2233      69-107.8597      70-108.2941
      71-109.1451      72-108.0130      73-107.9740      74-108.3171      75-108.9329
      76-108.0128      77-107.8644      78-108.3085      79-108.8415      80-108.0263
      81-107.9806      82-108.2951      83-109.0364      84-108.0157
```

Here p = −0.635, and C = 0.280 V with a scatter of 0.425 V, so the correction is 0.170 − 0.2986 × (0.365)² + 0.2986 × (1.365)² − (1.365)(0.280) − (+1)(−0.061) = +0.365 eV. Charge +2 then relaxes by (−985.6112 + (0.365)) − (−986.4883 + (0.343)) = 0.90 eV. At these atoms the hole is spread widely enough to count as a band's, so the defect's own relaxation energy may be larger than this.

At charge +1, with the atoms of charge +2, VASP ended with these iterations and levels, in eV.

```
       N       E                     dE             d eps       ncg     rms          rms(c)
...
DAV:  43    -0.981678158095E+03   -0.40152E-03   -0.13482E-03  1352   0.106E-01    0.107E-01
DAV:  44    -0.981678876679E+03   -0.71858E-03   -0.19563E-03  1104   0.224E-01    0.845E-02
DAV:  45    -0.981679237175E+03   -0.36050E-03   -0.77971E-04  1088   0.104E-01    0.560E-02
DAV:  46    -0.981679417470E+03   -0.18029E-03   -0.37024E-04   968   0.137E-01    0.415E-02
DAV:  47    -0.981679687100E+03   -0.26963E-03   -0.36262E-04   864   0.913E-02    0.344E-02
DAV:  48    -0.981679819191E+03   -0.13209E-03   -0.34552E-04   928   0.530E-02
   1 F= -.98167982E+03 E0= -.98167982E+03  d E =-.134779E-32  mag=     2.0000

  free  energy   TOTEN  =      -981.67981919 eV
  energy  without entropy=     -981.67981919  energy(sigma->0) =     -981.67981919

 spin component 1
 k-point     1 :       0.2720   -0.2300    0.3750
  band No.  band energies     occupation
    316       2.4099      1.00000
    317       2.4433      1.00000
    318       2.6613      1.00000
    319       2.7462      1.00000
    320       2.7897      1.00000
    321       3.0026      1.00000
    322       5.1728      0.00000
    323       5.7787      0.00000
    324       5.9886      0.00000
    325       6.0866      0.00000
    326       6.3299      0.00000
    327       6.4974      0.00000
 spin component 2
 k-point     1 :       0.2720   -0.2300    0.3750
  band No.  band energies     occupation
    314       2.4051      1.00000
    315       2.6080      1.00000
    316       2.7194      1.00000
    317       2.7449      1.00000
    318       3.0010      1.00000
    319       5.0148      1.00000
    320       5.6246      0.00000
    321       5.8217      0.00000
    322       5.9757      0.00000
    323       6.0861      0.00000
    324       6.1790      0.00000
    325       6.2148      0.00000
```

This single point took 18 min of wall time on 16 CPU cores. Its potentials at the atoms were these, and are compared with those of the old charge's relaxed cell. Its atoms are N 1 to 8, O 9 to 56, S 57 to 64, Co 65 to 67 and Sn 68 to 84.

```
       1 -68.8168       2 -68.8463       3 -68.2065       4 -68.2073       5 -68.8811
       6 -68.8004       7 -68.2292       8 -68.2295       9 -74.8832      10 -74.9456
      11 -74.8884      12 -75.0822      13 -74.9702      14 -75.2067      15 -76.4618
      16 -75.3793      17 -74.5861      18 -75.7771      19 -74.9444      20 -74.1455
      21 -74.8892      22 -74.9836      23 -75.0144      24 -74.8649      25 -75.3188
      26 -75.1732      27 -76.0693      28 -76.4128      29 -74.5802      30 -75.7803
      31 -75.0375      32 -76.0017      33 -74.8777      34 -74.9466      35 -74.8999
      36 -75.1257      37 -74.8770      38 -75.1690      39 -76.1528      40 -74.9822
      41 -74.6122      42 -75.7766      43 -74.9406      44 -74.1351      45 -74.8524
      46 -74.9828      47 -74.9983      48 -74.8711      49 -75.4288      50 -75.2500
      51 -76.1805      52 -76.5856      53 -74.6098      54 -75.7813      55 -75.0076
      56 -76.0047      57 -90.1931      58 -92.3637      59 -95.6897      60 -93.9278
      61 -89.6871      62 -92.3889      63 -95.6342      64 -93.9273      65 -89.8408
      66 -89.8446      67 -89.9680      68-109.1953      69-108.1778      70-108.2603
      71-108.5011      72-108.4543      73-108.2970      74-108.2733      75-108.5708
      76-108.4594      77-108.1771      78-108.2729      79-108.4561      80-108.4610
      81-108.2967      82-108.2747      83-108.5032      84-108.4526
```

Here p = −1.271, and C = −0.298 V with a scatter of 0.351 V, so the correction is 0.343 − 0.2986 × (0.729)² + 0.2986 × (−0.271)² − (−0.271)(−0.298) − (−1)(0.046) = +0.172 eV. Charge +1 then relaxes by (−981.6798 + (0.172)) − (−982.4042 + (0.170)) = 0.73 eV. At these atoms the electron is spread widely enough to count as a band's, so the defect's own relaxation energy may be larger than this.

The level is the difference of the two formation energies, 0.96 − (0.33) = 0.62 eV above the valence band. Charge +1 is never the lowest, so it is metastable. A carrier spread out at the other charge's atoms, so the marked energies may be only bounds, with no band shape.

| The carrier comes from or goes to the | Zero-phonon line (eV) | Absorption (eV) | Emission (eV) | Width at 300 K (eV) |
|---|---|---|---|---|
| conduction band | 1.21 − 0.62 = 0.59 | 0.59 + 0.90 = 1.49 ± 0.61 or more | 0.59 − 0.73 = −0.14 ± 0.31 or less (so no light) |  |
| valence band | 0.62 | 0.62 + 0.73 = 1.35 ± 0.31 or more | 0.62 − 0.90 = −0.28 ± 0.61 or less (so no light) |  |

## Limits

Only two points fix each parabola, so a large change of structure is described roughly. No transition's strength was calculated, nor the rate at which it would pass without light, so these are where bands would lie and not how bright they would be. An absorption above the gap would be hidden by the crystal's own. The error bars leave out the cell's size and the functional.
